# More states and competing phases in DFT: CuBPbBr7

DFT here is VASP in r²SCAN+rVV10.

S102, as DFT relaxed it:
P-1; a 6.719, b 8.590, c 10.428, α 70.2, β 86.6, γ 79.5
Cu 2i 0.726 0.100 0.961
B 2i 0.648 0.699 0.576
Pb 2i 0.121 0.397 0.753
Br 2i 0.749 0.458 0.574
Br 2i 0.418 0.694 0.707
Br 2i 0.882 0.777 0.634
Br 2i 0.005 0.062 0.811
Br 2i 0.198 0.632 0.041
Br 2i 0.441 0.152 0.615
Br 2i 0.626 0.830 0.974
Cu has 5 Br at 2.42–2.87 Å; B has 4 Br at 2.00–2.07 Å; Pb has 8 Br at 2.92–3.41 Å.

The relaxation of S102 on the coarser k-mesh, printed by the script:
step   energy/eV  volume/Å³  force/(eV/Å)  pressure/GPa  cycles
   1  -342.35172    551.096        0.2612         0.817      21
   2  -342.35342    562.187        0.2585          0.55      14
   3  -342.38918    557.962        0.0338         0.045      13
   4  -342.39049     556.71        0.0171          0.01      13

VASP's OSZICAR for S102, on the final 4×3×3 k-mesh:
       N       E                     dE             d eps       ncg     rms          rms(c)
DAV:   1     0.176485458700E+04    0.17649E+04   -0.71872E+04  9088   0.174E+03
DAV:   2     0.726019374253E+02   -0.16923E+04   -0.15748E+04  9600   0.504E+02
DAV:   3    -0.341191971837E+03   -0.41379E+03   -0.39277E+03 13128   0.278E+02
DAV:   4    -0.380058544541E+03   -0.38867E+02   -0.38223E+02 13176   0.996E+01
DAV:   5    -0.381682798896E+03   -0.16243E+01   -0.16116E+01 13704   0.213E+01
DAV:   6    -0.381756810830E+03   -0.74012E-01   -0.73812E-01 12576   0.465E+00    0.163E+01
DAV:   7    -0.342726525799E+03    0.39030E+02   -0.37297E+01 11712   0.592E+01    0.196E+01
DAV:   8    -0.342806597696E+03   -0.80072E-01   -0.42671E+00 12536   0.142E+01    0.136E+01
DAV:   9    -0.342425300593E+03    0.38130E+00   -0.94027E-01 12584   0.130E+01    0.572E+00
DAV:  10    -0.342362892807E+03    0.62408E-01   -0.10707E+00 13184   0.558E+00    0.238E+00
DAV:  11    -0.342385153051E+03   -0.22260E-01   -0.21688E-01 14216   0.507E+00    0.975E-01
DAV:  12    -0.342386612577E+03   -0.14595E-02   -0.55684E-02 11336   0.189E+00    0.567E-01
DAV:  13    -0.342390375216E+03   -0.37626E-02   -0.25917E-02 14144   0.126E+00    0.289E-01
DAV:  14    -0.342392577822E+03   -0.22026E-02   -0.47757E-03 11872   0.775E-01    0.169E-01
DAV:  15    -0.342393130324E+03   -0.55250E-03   -0.22591E-03 13064   0.276E-01    0.508E-02
DAV:  16    -0.342393240040E+03   -0.10972E-03   -0.26334E-04 11248   0.992E-02    0.350E-02
DAV:  17    -0.342393280858E+03   -0.40819E-04   -0.81074E-05 10720   0.476E-02    0.175E-02
DAV:  18    -0.342393294356E+03   -0.13497E-04   -0.23714E-05  8448   0.503E-02    0.999E-03
DAV:  19    -0.342393299192E+03   -0.48358E-05   -0.81918E-06  5416   0.217E-02
   1 F= -.34239330E+03 E0= -.34239330E+03  d E =-.888402E-34  mag=     2.0000

S30, as DFT relaxed it:
P-1; a 6.979, b 12.095, c 14.493, α 81.6, β 82.6, γ 83.9
Cu 2i 0.720 0.751 0.755
Cu 2i 0.221 0.749 0.753
B 2i 0.494 0.759 0.412
B 2i 0.010 0.745 0.105
Pb 2i 0.017 0.656 0.410
Pb 2i 0.486 0.853 0.103
Br 2i 0.163 0.424 0.407
Br 2i 0.024 0.369 0.176
Br 2i 0.030 0.134 0.325
Br 2i 0.328 0.086 0.084
Br 2i 0.543 0.121 0.300
Br 2i 0.522 0.378 0.183
Br 2i 0.169 0.813 0.986
Br 2i 0.199 0.645 0.183
Br 2i 0.886 0.874 0.176
Br 2i 0.340 0.682 0.528
Br 2i 0.306 0.863 0.336
Br 2i 0.622 0.638 0.334
Br 2i 0.690 0.851 0.448
Br 2i 0.809 0.652 0.076
Cu has 4 Br at 2.38–2.42 Å; B has 4 Br at 2.01–2.04 Å; Pb has 6 or 7 Br at 2.87–3.38 Å (uncounted ones from 3.47).

The relaxation of S30 on the coarser k-mesh, printed by the script:
step   energy/eV  volume/Å³  force/(eV/Å)  pressure/GPa  cycles
   1   -684.7025   1189.093        0.2027         0.756      21
   2  -684.71176   1212.993        0.1985         0.592      17
   3  -684.76735   1208.005        0.0228        -0.014      15
   4  -684.76678   1195.391        0.0145         0.042      13

VASP's OSZICAR for S30, on the final 4×2×2 k-mesh:
       N       E                     dE             d eps       ncg     rms          rms(c)
DAV:   1     0.368967669286E+04    0.36897E+04   -0.13812E+05 10272   0.173E+03
DAV:   2     0.251321241423E+03   -0.34384E+04   -0.32278E+04 11360   0.485E+02
DAV:   3    -0.630524941669E+03   -0.88185E+03   -0.82451E+03 15872   0.290E+02
DAV:   4    -0.754758462850E+03   -0.12423E+03   -0.12084E+03 17112   0.135E+02
DAV:   5    -0.762581279695E+03   -0.78228E+01   -0.76938E+01 17768   0.392E+01
DAV:   6    -0.762946795786E+03   -0.36552E+00   -0.36188E+00 16448   0.783E+00    0.232E+01
DAV:   7    -0.685256359721E+03    0.77690E+02   -0.75398E+01 14720   0.569E+01    0.269E+01
DAV:   8    -0.685476459509E+03   -0.22010E+00   -0.78769E+00 15616   0.126E+01    0.194E+01
DAV:   9    -0.684810737688E+03    0.66572E+00   -0.16593E+00 15648   0.117E+01    0.897E+00
DAV:  10    -0.684750181190E+03    0.60556E-01   -0.17123E+00 16184   0.466E+00    0.425E+00
DAV:  11    -0.684792899961E+03   -0.42719E-01   -0.41907E-01 16504   0.580E+00    0.140E+00
DAV:  12    -0.684800587590E+03   -0.76876E-02   -0.12539E-01 15040   0.228E+00    0.748E-01
DAV:  13    -0.684800938759E+03   -0.35117E-03   -0.44287E-02 17304   0.137E+00    0.422E-01
DAV:  14    -0.684806519711E+03   -0.55810E-02   -0.11936E-02 14600   0.709E-01    0.248E-01
DAV:  15    -0.684807659636E+03   -0.11399E-02   -0.55842E-03 15040   0.261E-01    0.990E-02
DAV:  16    -0.684807859484E+03   -0.19985E-03   -0.67742E-04 15976   0.976E-02    0.545E-02
DAV:  17    -0.684807925465E+03   -0.65981E-04   -0.79138E-05 11744   0.441E-02    0.360E-02
DAV:  18    -0.684807945494E+03   -0.20029E-04   -0.98518E-05 13336   0.470E-02    0.195E-02
DAV:  19    -0.684807963298E+03   -0.17804E-04   -0.51712E-05  9792   0.296E-02    0.960E-03
DAV:  20    -0.684807966027E+03   -0.27293E-05   -0.10283E-05  6432   0.217E-02
   1 F= -.68480797E+03 E0= -.68480797E+03  d E =-.164855E-22  mag=     4.0000

S33, as DFT relaxed it:
P1; a 4.179, b 6.095, c 24.509, α 82.9, β 86.6, γ 84.0
Cu 0.473 0.550 0.494
Cu 0.979 0.048 0.495
B 0.761 0.392 0.729
B 0.190 0.732 0.261
Pb 0.594 0.681 0.938
Pb 0.116 0.129 0.060
Br 0.100 0.639 0.192
Br 0.038 0.020 0.278
Br 0.437 0.531 0.312
Br 0.587 0.165 0.138
Br 0.401 0.892 0.434
Br 0.034 0.241 0.678
Br 0.636 0.234 0.798
Br 0.617 0.697 0.712
Br 0.642 0.180 0.957
Br 0.057 0.623 0.040
Br 0.545 0.204 0.554
Br 0.904 0.392 0.435
Br 0.054 0.708 0.556
Br 0.114 0.706 0.858
Cu has 4 Br at 2.41–2.44 Å; B has 3 Br at 1.89–1.91 Å; Pb has 6 Br at 2.84–3.27 Å.

The relaxation of S33 on the coarser k-mesh, printed by the script:
step   energy/eV  volume/Å³  force/(eV/Å)  pressure/GPa  cycles
   1  -342.41922    608.685        0.1895         0.551      22
   2  -342.42218    620.929        0.1913          0.32      15
   3  -342.44224    615.498        0.0227         0.026      15
   4  -342.44335    615.182        0.0256        -0.002      12
   5  -342.44388    615.519        0.0173        -0.001      13

VASP's OSZICAR for S33, on the final 6×4×1 k-mesh:
       N       E                     dE             d eps       ncg     rms          rms(c)
DAV:   1     0.171950074425E+04    0.17195E+04   -0.71093E+04  6520   0.169E+03
DAV:   2     0.658080905069E+02   -0.16537E+04   -0.15386E+04  6912   0.478E+02
DAV:   3    -0.341350162654E+03   -0.40716E+03   -0.38836E+03  9752   0.271E+02
DAV:   4    -0.379901149327E+03   -0.38551E+02   -0.37899E+02  9944   0.963E+01
DAV:   5    -0.381335279203E+03   -0.14341E+01   -0.14227E+01  9856   0.198E+01
DAV:   6    -0.381413198782E+03   -0.77920E-01   -0.77680E-01  9600   0.460E+00    0.162E+01
DAV:   7    -0.342777068493E+03    0.38636E+02   -0.37578E+01  8432   0.500E+01    0.182E+01
DAV:   8    -0.342786410803E+03   -0.93423E-02   -0.27384E+00  9168   0.893E+00    0.143E+01
DAV:   9    -0.342414177271E+03    0.37223E+00   -0.12158E+00  8800   0.106E+01    0.548E+00
DAV:  10    -0.342395085568E+03    0.19092E-01   -0.67389E-01  9776   0.433E+00    0.227E+00
DAV:  11    -0.342429418241E+03   -0.34333E-01   -0.16142E-01 10208   0.399E+00    0.871E-01
DAV:  12    -0.342420770816E+03    0.86474E-02   -0.52241E-02  9136   0.219E+00    0.514E-01
DAV:  13    -0.342423345415E+03   -0.25746E-02   -0.21939E-02  9848   0.103E+00    0.371E-01
DAV:  14    -0.342424146520E+03   -0.80110E-03   -0.54198E-03  8424   0.808E-01    0.128E-01
DAV:  15    -0.342424311938E+03   -0.16542E-03   -0.20138E-03  9600   0.210E-01    0.618E-02
DAV:  16    -0.342424252350E+03    0.59587E-04   -0.42919E-04  9352   0.102E-01    0.470E-02
DAV:  17    -0.342424088135E+03    0.16422E-03   -0.35263E-04  9472   0.135E-01    0.213E-02
DAV:  18    -0.342424057352E+03    0.30783E-04   -0.15598E-04  7904   0.525E-02    0.167E-02
DAV:  19    -0.342424030310E+03    0.27042E-04   -0.70852E-05  8584   0.623E-02    0.155E-02
DAV:  20    -0.342424024318E+03    0.59915E-05   -0.48947E-05  8472   0.356E-02
   1 F= -.34242402E+03 E0= -.34242402E+03  d E =-.906356E-19  mag=     2.0000

S12, as DFT relaxed it:
P1; a 6.987, b 9.286, c 30.229, α 94.9, β 95.0, γ 111.9
Cu 0.254 0.170 0.170
Cu 0.749 0.165 0.163
Cu 0.202 0.500 0.496
Cu 0.706 0.504 0.502
Cu 0.295 0.832 0.830
Cu 0.800 0.837 0.836
B 0.196 0.704 0.054
B 0.806 0.633 0.278
B 0.599 0.035 0.386
B 0.653 0.968 0.612
B 0.343 0.369 0.720
B 0.403 0.303 0.946
Pb 0.281 0.564 0.313
Pb 0.722 0.774 0.020
Pb 0.136 0.901 0.647
Pb 0.121 0.100 0.352
Pb 0.881 0.238 0.981
Pb 0.860 0.436 0.685
Br 0.437 0.008 0.192
Br 0.566 0.327 0.141
Br 0.078 0.807 0.270
Br 0.924 0.530 0.062
Br 0.260 0.262 0.276
Br 0.745 0.077 0.057
Br 0.835 0.425 0.264
Br 0.427 0.689 0.096
Br 0.576 0.649 0.237
Br 0.168 0.913 0.068
Br 0.092 0.355 0.159
Br 0.910 0.981 0.174
Br 0.351 0.317 0.012
Br 0.650 0.019 0.321
Br 0.367 0.322 0.515
Br 0.534 0.670 0.479
Br 0.769 0.985 0.678
Br 0.329 0.859 0.394
Br 0.403 0.762 0.597
Br 0.134 0.401 0.388
Br 0.821 0.603 0.610
Br 0.565 0.241 0.401
Br 0.871 0.983 0.571
Br 0.831 0.019 0.427
Br 0.034 0.682 0.484
Br 0.882 0.334 0.519
Br 0.755 0.652 0.344
Br 0.227 0.352 0.654
Br 0.468 0.667 0.853
Br 0.634 0.014 0.817
Br 0.673 0.480 0.939
Br 0.445 0.194 0.728
Br 0.868 0.937 0.944
Br 0.175 0.735 0.722
Br 0.437 0.097 0.931
Br 0.593 0.576 0.735
Br 0.171 0.319 0.905
Br 0.126 0.354 0.761
Br 0.120 0.004 0.814
Br 0.966 0.654 0.848
Br 0.552 0.144 0.604
Br 0.247 0.685 0.989
Cu has 4 Br at 2.39–2.43 Å; B has 4 Br at 2.01–2.05 Å; Pb has 7 Br at 2.88–3.42 Å.

The relaxation of S12 on the coarser k-mesh, printed by the script:
step    energy/eV  volume/Å³  force/(eV/Å)  pressure/GPa  cycles
   1  -1027.15895   1779.375        0.2074         0.742      20
   2  -1027.16886   1806.726        0.2067         0.594      17
   3  -1027.24823    1805.39        0.0436         0.057      13
   4  -1027.25232   1797.853        0.0365         0.008      13

VASP's OSZICAR for S12, on the final 4×3×1 k-mesh:
       N       E                     dE             d eps       ncg     rms          rms(c)
DAV:   1     0.549868522279E+04    0.54987E+04   -0.20803E+05  9270   0.168E+03
DAV:   2     0.351610844570E+03   -0.51471E+04   -0.47976E+04 10215   0.476E+02
DAV:   3    -0.962519791863E+03   -0.13141E+04   -0.12318E+04 14115   0.280E+02
DAV:   4    -0.113497168660E+04   -0.17245E+03   -0.16828E+03 15540   0.128E+02
DAV:   5    -0.114407713461E+04   -0.91054E+01   -0.89760E+01 15720   0.342E+01
DAV:   6    -0.114449678838E+04   -0.41965E+00   -0.41710E+00 14850   0.689E+00    0.284E+01
DAV:   7    -0.102826889014E+04    0.11623E+03   -0.11406E+02 13605   0.553E+01    0.318E+01
DAV:   8    -0.102838118576E+04   -0.11230E+00   -0.90926E+00 13755   0.105E+01    0.245E+01
DAV:   9    -0.102726710732E+04    0.11141E+01   -0.28556E+00 14160   0.124E+01    0.993E+00
DAV:  10    -0.102721528420E+04    0.51823E-01   -0.27407E+00 14685   0.458E+00    0.431E+00
DAV:  11    -0.102731502900E+04   -0.99745E-01   -0.59576E-01 15435   0.488E+00    0.151E+00
DAV:  12    -0.102729390607E+04    0.21123E-01   -0.16593E-01 13965   0.219E+00    0.916E-01
DAV:  13    -0.102729900778E+04   -0.51017E-02   -0.67849E-02 15525   0.129E+00    0.527E-01
DAV:  14    -0.102730561397E+04   -0.66062E-02   -0.16621E-02 12765   0.697E-01    0.226E-01
DAV:  15    -0.102730736418E+04   -0.17502E-02   -0.64350E-03 14310   0.218E-01    0.912E-02
DAV:  16    -0.102730758870E+04   -0.22452E-03   -0.71043E-04 14130   0.721E-02    0.699E-02
DAV:  17    -0.102730756371E+04    0.24992E-04   -0.15067E-04 12510   0.529E-02    0.372E-02
DAV:  18    -0.102730762037E+04   -0.56656E-04   -0.26344E-04 13155   0.415E-02    0.151E-02
DAV:  19    -0.102730762389E+04   -0.35248E-05   -0.28752E-05  7080   0.219E-02
   1 F= -.10273076E+04 E0= -.10273076E+04  d E =-.255952E-14  mag=     6.0000

S14, as DFT relaxed it:
P1; a 4.207, b 12.236, c 23.715, α 84.9, β 86.7, γ 84.3
Cu 0.926 0.207 0.996
Cu 0.422 0.456 0.997
Cu 0.917 0.705 0.996
Cu 0.417 0.955 0.996
B 0.650 0.327 0.240
B 0.324 0.240 0.758
B 0.921 0.822 0.237
B 0.328 0.740 0.758
Pb 0.738 0.157 0.430
Pb 0.264 0.408 0.566
Pb 0.734 0.658 0.431
Pb 0.262 0.909 0.567
Br 0.227 0.196 0.687
Br 0.175 0.381 0.781
Br 0.574 0.138 0.807
Br 0.728 0.458 0.642
Br 0.024 0.057 0.935
Br 0.763 0.368 0.311
Br 0.410 0.434 0.192
Br 0.778 0.185 0.216
Br 0.274 0.104 0.355
Br 0.797 0.419 0.464
Br 0.820 0.353 0.057
Br 0.317 0.104 0.058
Br 0.536 0.310 0.934
Br 0.203 0.148 0.533
Br 0.231 0.696 0.686
Br 0.178 0.881 0.781
Br 0.576 0.638 0.807
Br 0.727 0.960 0.643
Br 0.028 0.557 0.935
Br 0.835 0.683 0.216
Br 0.771 0.873 0.308
Br 0.155 0.917 0.185
Br 0.269 0.609 0.354
Br 0.796 0.918 0.465
Br 0.804 0.851 0.058
Br 0.310 0.604 0.058
Br 0.531 0.810 0.934
Br 0.203 0.647 0.533
Cu has 4 Br at 2.40–2.45 Å; B has 3 Br at 1.89–1.91 Å; Pb has 6 Br at 2.85–3.41 Å.

The relaxation of S14 on the coarser k-mesh, printed by the script:
step   energy/eV  volume/Å³  force/(eV/Å)  pressure/GPa  cycles
   1  -684.62787   1207.769        0.1729         0.651      22
   2  -684.63401    1232.06        0.1699         0.504      15
   3  -684.72145   1222.703        0.1095         0.318      14
   4  -684.75101   1208.555         0.079         0.288      14
   5  -684.76822   1207.721        0.1163        -0.031      14
   6  -684.77877   1215.248        0.0319         0.016      15
   7   -684.8951   1215.247        0.1291        -0.035      23
   8  -684.88671    1191.08        0.1309         0.202      14
   9  -684.92804    1208.47        0.0223         0.029      14

VASP's OSZICAR for S14, on the final 6×2×1 k-mesh:
       N       E                     dE             d eps       ncg     rms          rms(c)
DAV:   1     0.366554800937E+04    0.36655E+04   -0.13790E+05  6832   0.173E+03
DAV:   2     0.233226238383E+03   -0.34323E+04   -0.32245E+04  7616   0.481E+02
DAV:   3    -0.635864050217E+03   -0.86909E+03   -0.81426E+03 10648   0.290E+02
DAV:   4    -0.755300840545E+03   -0.11944E+03   -0.11601E+03 11528   0.132E+02
DAV:   5    -0.762584171768E+03   -0.72833E+01   -0.71634E+01 11624   0.376E+01
DAV:   6    -0.762957318843E+03   -0.37315E+00   -0.37026E+00 11048   0.774E+00    0.229E+01
DAV:   7    -0.685334386037E+03    0.77623E+02   -0.73671E+01  9264   0.517E+01    0.267E+01
DAV:   8    -0.685618118219E+03   -0.28373E+00   -0.79240E+00 10456   0.116E+01    0.199E+01
DAV:   9    -0.684927585763E+03    0.69053E+00   -0.18690E+00  9880   0.101E+01    0.943E+00
DAV:  10    -0.684859897347E+03    0.67688E-01   -0.15343E+00 10312   0.415E+00    0.455E+00
DAV:  11    -0.684922127824E+03   -0.62230E-01   -0.49383E-01 11400   0.614E+00    0.144E+00
DAV:  12    -0.684917920882E+03    0.42069E-02   -0.15628E-01  9832   0.245E+00    0.707E-01
DAV:  13    -0.684921863155E+03   -0.39423E-02   -0.42980E-02 11208   0.104E+00    0.410E-01
DAV:  14    -0.684926586821E+03   -0.47237E-02   -0.75605E-03  9104   0.714E-01    0.210E-01
DAV:  15    -0.684927918249E+03   -0.13314E-02   -0.56884E-03 10272   0.264E-01    0.660E-02
DAV:  16    -0.684928044871E+03   -0.12662E-03   -0.79049E-04  9832   0.109E-01    0.646E-02
DAV:  17    -0.684928064771E+03   -0.19900E-04   -0.74557E-05  8144   0.538E-02    0.360E-02
DAV:  18    -0.684928050960E+03    0.13811E-04   -0.18694E-04  8216   0.589E-02    0.161E-02
DAV:  19    -0.684928053202E+03   -0.22425E-05   -0.11627E-04  8696   0.337E-02
   1 F= -.68492805E+03 E0= -.68492805E+03  d E =-.586389E-22  mag=     4.0000

Br, as DFT relaxed it:
Cmce; a 6.776, b 4.182, c 8.652, α 90.0, β 90.0, γ 90.0
Br 8f 0.500 0.646 0.117
Br–Br contacts of 2.36 Å.

The relaxation of Br on the coarser k-mesh, printed by the script:
step  energy/eV  volume/Å³  force/(eV/Å)  pressure/GPa  cycles
   1  -52.21474    136.246        0.0557        -0.662       7
   2  -52.23058    133.533        0.0527        -0.547       9
   3  -52.26442    127.345        0.0112        -0.397      10
   4  -52.26892    119.713        0.0194         0.273      11
   5  -52.27252     123.01        0.0198        -0.044      10
   6  -52.27262    122.603        0.0126         0.039       9

VASP's OSZICAR for Br, on the final 9×9×4 k-mesh:
       N       E                     dE             d eps       ncg     rms          rms(c)
DAV:   1    -0.522728698829E+02   -0.52273E+02   -0.50107E-01  4856   0.392E+00    0.344E-01
DAV:   2    -0.522728690687E+02    0.81416E-06   -0.12284E-02  6104   0.526E-01    0.220E-01
DAV:   3    -0.522726440331E+02    0.22504E-03   -0.31074E-03  5552   0.272E-01    0.415E-02
DAV:   4    -0.522726588733E+02   -0.14840E-04   -0.49470E-04  5800   0.962E-02    0.270E-02
DAV:   5    -0.522726794504E+02   -0.20577E-04   -0.51083E-05  5856   0.389E-02    0.733E-03
DAV:   6    -0.522726788043E+02    0.64610E-06   -0.17114E-06  5408   0.592E-03
   1 F= -.52272679E+02 E0= -.52272679E+02  d E =-.150736E-13

Cu3Br4, as DFT relaxed it:
P-43m; a 5.499, b 5.499, c 5.499, α 90.0, β 90.0, γ 90.0
Cu 3d 0.000 0.000 0.500
Br 4e 0.743 0.257 0.743
Cu has 4 Br at 2.40 Å.

The relaxation of Cu3Br4 on the coarser k-mesh, printed by the script:
step  energy/eV  volume/Å³  force/(eV/Å)  pressure/GPa  cycles
   1  -86.76719    170.614        0.0245        -0.774       9
   2  -86.77827    167.224        0.0098        -0.162      12
   3  -86.77859    166.307        0.0002        -0.021      13

VASP's OSZICAR for Cu3Br4, on the final 6×6×6 k-mesh:
       N       E                     dE             d eps       ncg     rms          rms(c)
DAV:   1    -0.868729077028E+02   -0.86873E+02   -0.18137E+00  2028   0.105E+01    0.372E+00
DAV:   2    -0.868139231699E+02    0.58985E-01   -0.10137E+00  2188   0.181E+01    0.187E+00
DAV:   3    -0.867882630791E+02    0.25660E-01   -0.14316E-01  2444   0.658E+00    0.244E-01
DAV:   4    -0.867896622088E+02   -0.13991E-02   -0.16836E-02  2888   0.950E-01    0.165E-01
DAV:   5    -0.867891156791E+02    0.54653E-03   -0.18721E-03  2592   0.648E-01    0.876E-02
DAV:   6    -0.867891109764E+02    0.47027E-05   -0.38033E-04  2448   0.132E-01    0.311E-02
DAV:   7    -0.867890903035E+02    0.20673E-04   -0.12072E-04  3036   0.147E-01    0.132E-02
DAV:   8    -0.867890935292E+02   -0.32257E-05   -0.15224E-05  2012   0.274E-02    0.895E-03
DAV:   9    -0.867890950089E+02   -0.14797E-05   -0.62630E-07  1180   0.723E-03
   1 F= -.86789095E+02 E0= -.86773756E+02  d E =-.306781E-01

Cu2Br3, as DFT relaxed it:
Imm2; a 3.823, b 11.548, c 5.515, α 90.0, β 90.0, γ 90.0
Cu 4d 0.500 0.161 0.744
Br 2b 0.000 0.500 0.503
Br 4d 0.500 0.338 0.979
Cu has 4 Br at 2.34–2.42 Å.

The relaxation of Cu2Br3 on the coarser k-mesh, printed by the script:
step  energy/eV  volume/Å³  force/(eV/Å)  pressure/GPa  cycles
   1  -62.23624    128.169        0.0609        -0.808      22
   2  -62.24832    125.622        0.0623         -0.54      16
   3   -62.2568    120.373        0.0402         0.146      36
   4  -62.25851    121.959          0.01        -0.089      12
   5  -62.25858    121.447        0.0023         0.154      12
   6  -62.25862    121.729        0.0015         0.045      14

VASP's OSZICAR for Cu2Br3, on the final 9×7×6 k-mesh:
       N       E                     dE             d eps       ncg     rms          rms(c)
DAV:   1     0.338871860421E+03    0.33887E+03   -0.20567E+04 23800   0.128E+03
DAV:   2    -0.404991957538E+02   -0.37937E+03   -0.34068E+03 27438   0.328E+02
DAV:   3    -0.726878468590E+02   -0.32189E+02   -0.31372E+02 30457   0.108E+02
DAV:   4    -0.741809088123E+02   -0.14931E+01   -0.14878E+01 34144   0.274E+01
DAV:   5    -0.742047848219E+02   -0.23876E-01   -0.23837E-01 29235   0.341E+00
DAV:   6    -0.742066935791E+02   -0.19088E-02   -0.19084E-02 37164   0.778E-01    0.118E+01
DAV:   7    -0.623672169413E+02    0.11839E+02   -0.19009E+01 29030   0.582E+01    0.138E+01
DAV:   8    -0.623288423379E+02    0.38375E-01   -0.85734E-01 29403   0.116E+01    0.969E+00
DAV:   9    -0.622710556337E+02    0.57787E-01   -0.67163E-01 29974   0.132E+01    0.225E+00
DAV:  10    -0.622639238503E+02    0.71318E-02   -0.74838E-02 39822   0.333E+00    0.808E-01
DAV:  11    -0.622664884139E+02   -0.25646E-02   -0.19090E-02 35246   0.155E+00    0.418E-01
DAV:  12    -0.622666758189E+02   -0.18740E-03   -0.89782E-03 34080   0.154E+00    0.288E-01
DAV:  13    -0.622667370805E+02   -0.61262E-04   -0.30001E-03 33620   0.761E-01    0.132E-01
DAV:  14    -0.622669995539E+02   -0.26247E-03   -0.47534E-04 29758   0.188E-01    0.744E-02
DAV:  15    -0.622670905020E+02   -0.90948E-04   -0.12771E-04 34317   0.187E-01    0.392E-02
DAV:  16    -0.622671303064E+02   -0.39804E-04   -0.71066E-05 34898   0.936E-02    0.292E-02
DAV:  17    -0.622671475601E+02   -0.17254E-04   -0.28377E-05 34824   0.800E-02    0.147E-02
DAV:  18    -0.622671534892E+02   -0.59291E-05   -0.89274E-06 25847   0.353E-02    0.187E-02
DAV:  19    -0.622671563578E+02   -0.28686E-05   -0.11919E-06 13787   0.167E-02    0.173E-02
DAV:  20    -0.622671614715E+02   -0.51137E-05   -0.90055E-06 26776   0.391E-02    0.615E-03
DAV:  21    -0.622671646188E+02   -0.31474E-05   -0.71301E-06 23003   0.319E-02    0.399E-03
DAV:  22    -0.622671659773E+02   -0.13585E-05   -0.20928E-06 14151   0.197E-02
   1 F= -.62267166E+02 E0= -.62255045E+02  d E =-.242425E-01  mag=     0.5072

Cu13Br15, as DFT relaxed it:
Cm; a 6.804, b 3.930, c 48.687, α 90.0, β 90.0, γ 90.0
Cu 2a 0.680 0.000 0.083
Cu 2a 0.012 0.000 0.155
Cu 2a 0.685 0.000 0.278
Cu 2a 0.020 0.000 0.347
Cu 2a 0.355 0.000 0.415
Cu 2a 0.692 0.000 0.482
Cu 2a 0.026 0.000 0.550
Cu 2a 0.359 0.000 0.617
Cu 2a 0.692 0.000 0.685
Cu 2a 0.023 0.000 0.752
Cu 2a 0.354 0.000 0.820
Cu 2a 0.687 0.000 0.889
Cu 2a 0.021 0.000 0.959
Br 2a 0.017 0.000 0.005
Br 2a 0.347 0.000 0.067
Br 2a 0.679 0.000 0.134
Br 2a 0.352 0.000 0.264
Br 2a 0.015 0.000 0.201
Br 2a 0.686 0.000 0.330
Br 2a 0.692 0.000 0.532
Br 2a 0.026 0.000 0.600
Br 2a 0.022 0.000 0.398
Br 2a 0.358 0.000 0.465
Br 2a 0.358 0.000 0.667
Br 2a 0.690 0.000 0.734
Br 2a 0.354 0.000 0.869
Br 2a 0.021 0.000 0.802
Br 2a 0.687 0.000 0.937
Cu has 4 Br at 2.24–2.55 Å.

The relaxation of Cu13Br15 on the coarser k-mesh, printed by the script:
step   energy/eV  volume/Å³  force/(eV/Å)  pressure/GPa  cycles
   1  -341.52473    665.645        0.1575        -0.864      48
   2  -341.56218    652.414        0.1658        -0.162      21
   3  -341.56904    649.825        0.0508         0.065      19
   4  -341.56992    651.023        0.0303        -0.139      20
   5  -341.57077    650.069        0.0118         0.054      22
   6  -341.57063    650.947        0.0275        -0.034      20

VASP's OSZICAR for Cu13Br15, on the final 10×10×1 k-mesh:
       N       E                     dE             d eps       ncg     rms          rms(c)
DAV:   1     0.234670202357E+04    0.23467E+04   -0.12034E+05 19896   0.167E+03
DAV:   2    -0.809790667082E+02   -0.24277E+04   -0.22656E+04 23576   0.476E+02
DAV:   3    -0.383443722012E+03   -0.30246E+03   -0.29197E+03 31040   0.164E+02
DAV:   4    -0.404625313154E+03   -0.21182E+02   -0.20780E+02 27408   0.557E+01
DAV:   5    -0.406435503016E+03   -0.18102E+01   -0.17996E+01 33800   0.143E+01
DAV:   6    -0.406464276870E+03   -0.28774E-01   -0.28736E-01 30208   0.162E+00    0.274E+01
DAV:   7    -0.341935415753E+03    0.64529E+02   -0.10670E+02 25880   0.761E+01    0.313E+01
DAV:   8    -0.341880623253E+03    0.54793E-01   -0.23903E+01 27152   0.297E+01    0.277E+01
DAV:   9    -0.342003563005E+03   -0.12294E+00   -0.14355E+01 27712   0.182E+01    0.240E+01
DAV:  10    -0.341429991269E+03    0.57357E+00   -0.38499E+00 24928   0.160E+01    0.203E+01
DAV:  11    -0.341442385549E+03   -0.12394E-01   -0.26329E+01 27696   0.200E+01    0.163E+01
DAV:  12    -0.342311404251E+03   -0.86902E+00   -0.61867E+00 31824   0.154E+01    0.129E+01
DAV:  13    -0.342081048631E+03    0.23036E+00   -0.51167E+00 26768   0.145E+01    0.110E+01
DAV:  14    -0.341637313053E+03    0.44374E+00   -0.33502E+00 26248   0.105E+01    0.805E+00
DAV:  15    -0.341857087227E+03   -0.21977E+00   -0.78523E+00 29296   0.983E+00    0.924E+00
DAV:  16    -0.341292928998E+03    0.56416E+00   -0.18811E+00 31008   0.838E+00    0.553E+00
DAV:  17    -0.341154559677E+03    0.13837E+00   -0.55418E-01 31656   0.481E+00    0.441E+00
DAV:  18    -0.341170511399E+03   -0.15952E-01   -0.19852E-01 29872   0.308E+00    0.411E+00
DAV:  19    -0.341189219060E+03   -0.18708E-01   -0.89705E-02 32424   0.348E+00    0.327E+00
DAV:  20    -0.341552100353E+03   -0.36288E+00   -0.68430E-01 33144   0.675E+00    0.644E+00
DAV:  21    -0.341522339431E+03    0.29761E-01   -0.24778E-01 26984   0.296E+00    0.506E+00
DAV:  22    -0.341586422534E+03   -0.64083E-01   -0.10784E-01 27728   0.301E+00    0.445E+00
DAV:  23    -0.341603972519E+03   -0.17550E-01   -0.72334E-02 32712   0.148E+00    0.392E+00
DAV:  24    -0.341564224578E+03    0.39748E-01   -0.15492E-01 32456   0.204E+00    0.202E+00
DAV:  25    -0.341574714450E+03   -0.10490E-01   -0.37776E-02 27544   0.128E+00    0.174E+00
DAV:  26    -0.341574948089E+03   -0.23364E-03   -0.21648E-02 30992   0.117E+00    0.127E+00
DAV:  27    -0.341576714213E+03   -0.17661E-02   -0.32796E-02 32352   0.121E+00    0.881E-01
DAV:  28    -0.341587053928E+03   -0.10340E-01   -0.37356E-02 33960   0.120E+00    0.143E+00
DAV:  29    -0.341589401743E+03   -0.23478E-02   -0.65424E-03 27624   0.422E-01    0.171E+00
DAV:  30    -0.341604771006E+03   -0.15369E-01   -0.15422E-02 31536   0.120E+00    0.156E+00
DAV:  31    -0.341597807657E+03    0.69633E-02   -0.17650E-02 31384   0.101E+00    0.112E+00
DAV:  32    -0.341601699745E+03   -0.38921E-02   -0.11542E-02 26320   0.940E-01    0.123E+00
DAV:  33    -0.341598607430E+03    0.30923E-02   -0.53818E-03 28424   0.664E-01    0.978E-01
DAV:  34    -0.341598381921E+03    0.22551E-03   -0.21060E-03 31744   0.269E-01    0.872E-01
DAV:  35    -0.341597822273E+03    0.55965E-03   -0.17333E-03 32744   0.253E-01    0.713E-01
DAV:  36    -0.341596139876E+03    0.16824E-02   -0.56751E-03 32488   0.606E-01    0.281E-01
DAV:  37    -0.341596444542E+03   -0.30467E-03   -0.21324E-03 26688   0.214E-01    0.235E-01
DAV:  38    -0.341597475901E+03   -0.10314E-02   -0.23913E-03 26192   0.331E-01    0.342E-01
DAV:  39    -0.341597196111E+03    0.27979E-03   -0.46588E-04 26176   0.161E-01    0.247E-01
DAV:  40    -0.341597320508E+03   -0.12440E-03   -0.62707E-04 28216   0.203E-01    0.173E-01
DAV:  41    -0.341597565790E+03   -0.24528E-03   -0.37399E-04 29232   0.115E-01    0.160E-01
DAV:  42    -0.341597672204E+03   -0.10641E-03   -0.11830E-04 27104   0.644E-02    0.151E-01
DAV:  43    -0.341597666507E+03    0.56975E-05   -0.14520E-05 16216   0.198E-02
   1 F= -.34159767E+03 E0= -.34157091E+03  d E =-.535132E-01  mag=     1.3333

CuBr3, as DFT relaxed it:
P-1; a 6.148, b 6.441, c 6.454, α 116.0, β 93.3, γ 103.4
Cu 2i 0.050 0.316 0.112
Br 2i 0.844 0.044 0.244
Br 2i 0.312 0.349 0.440
Br 2i 0.724 0.342 0.910
Cu has 5 Br at 2.38–2.70 Å; Br–Br contacts of 2.47 Å.

The relaxation of CuBr3 on the coarser k-mesh, printed by the script:
step   energy/eV  volume/Å³  force/(eV/Å)  pressure/GPa  cycles
   1  -101.37557    248.348        0.4839        -0.016      22
   2   -101.3978    243.395        0.4859         0.082      12
   3  -101.45932     234.93        0.4663         0.256      14
   4  -101.53157    227.992        0.3921         0.351      12
   5  -101.61033    224.308        0.1627         0.164      14
   6  -101.61881    216.575        0.1516         0.432      13
   7  -101.62824    220.118        0.0476        -0.023      13
   8  -101.62971    219.681        0.0074         0.035      12

VASP's OSZICAR for CuBr3, on the final 4×4×4 k-mesh:
       N       E                     dE             d eps       ncg     rms          rms(c)
DAV:   1     0.477978872152E+03    0.47798E+03   -0.29907E+04  6480   0.145E+03
DAV:   2    -0.608354627518E+02   -0.53881E+03   -0.49482E+03  8607   0.342E+02
DAV:   3    -0.116612525400E+03   -0.55777E+02   -0.53632E+02  7968   0.117E+02
DAV:   4    -0.119965178808E+03   -0.33527E+01   -0.33221E+01  9976   0.361E+01
DAV:   5    -0.120023700173E+03   -0.58521E-01   -0.58342E-01  7992   0.480E+00
DAV:   6    -0.120027297390E+03   -0.35972E-02   -0.35963E-02 10527   0.978E-01    0.185E+01
DAV:   7    -0.102430566737E+03    0.17597E+02   -0.54157E+01  8472   0.848E+01    0.247E+01
DAV:   8    -0.101916390655E+03    0.51418E+00   -0.31740E+00  8686   0.275E+01    0.146E+01
DAV:   9    -0.101665812571E+03    0.25058E+00   -0.22495E+00  9494   0.325E+01    0.485E+00
DAV:  10    -0.101705224777E+03   -0.39412E-01   -0.70058E-01  8131   0.531E+00    0.342E+00
DAV:  11    -0.101621094813E+03    0.84130E-01   -0.19870E-01 11776   0.922E+00    0.138E+00
DAV:  12    -0.101628239804E+03   -0.71450E-02   -0.98234E-02  9752   0.291E+00    0.622E-01
DAV:  13    -0.101627598746E+03    0.64106E-03   -0.18222E-02  9552   0.153E+00    0.287E-01
DAV:  14    -0.101628875143E+03   -0.12764E-02   -0.36461E-03  9081   0.797E-01    0.186E-01
DAV:  15    -0.101629152944E+03   -0.27780E-03   -0.67254E-04  8409   0.176E-01    0.877E-02
DAV:  16    -0.101629206839E+03   -0.53895E-04   -0.15184E-04  8932   0.740E-02    0.288E-02
DAV:  17    -0.101629206181E+03    0.65815E-06   -0.52638E-05  9686   0.567E-02    0.197E-02
DAV:  18    -0.101629213954E+03   -0.77731E-05   -0.20590E-05  8181   0.579E-02    0.661E-03
DAV:  19    -0.101629214740E+03   -0.78584E-06   -0.21314E-06  4324   0.147E-02
   1 F= -.10162921E+03 E0= -.10162921E+03  d E =-.122945E-08  mag=     2.0000

PbBr3, as DFT relaxed it:
P-1; a 4.407, b 7.005, c 10.048, α 96.1, β 102.6, γ 108.2
Pb 2i 0.596 0.387 0.803
Br 2i 0.379 0.324 0.436
Br 2i 0.309 0.700 0.918
Br 2i 0.914 0.085 0.738
Pb has 6 Br at 2.90–3.30 Å; Br–Br contacts of 2.44 Å.

The relaxation of PbBr3 on the coarser k-mesh, printed by the script:
step   energy/eV  volume/Å³  force/(eV/Å)  pressure/GPa  cycles
   1  -195.49164    295.505        0.1448        -0.538      10
   2  -195.50969     289.63        0.1514         -0.29       9
   3  -195.52166    279.662         0.089         0.173      10
   4  -195.52518    281.253        0.0461         0.007      11
   5  -195.52619    282.464        0.0058         -0.01      11

VASP's OSZICAR for PbBr3, on the final 6×4×3 k-mesh:
       N       E                     dE             d eps       ncg     rms          rms(c)
DAV:   1    -0.195575124331E+03   -0.19558E+03   -0.11060E+00  5112   0.903E+00    0.865E-01
DAV:   2    -0.195534629863E+03    0.40494E-01   -0.12940E-01  6104   0.269E+00    0.429E-01
DAV:   3    -0.195527559244E+03    0.70706E-02   -0.65544E-02  6152   0.157E+00    0.188E-01
DAV:   4    -0.195528136469E+03   -0.57722E-03   -0.17789E-02  5608   0.717E-01    0.124E-01
DAV:   5    -0.195528301626E+03   -0.16516E-03   -0.12406E-03  5472   0.229E-01    0.553E-02
DAV:   6    -0.195528298707E+03    0.29188E-05   -0.41230E-04  6176   0.157E-01    0.228E-02
DAV:   7    -0.195528299200E+03   -0.49324E-06   -0.84517E-05  5672   0.587E-02    0.103E-02
DAV:   8    -0.195528301424E+03   -0.22235E-05   -0.22811E-05  4840   0.280E-02
   1 F= -.19552830E+03 E0= -.19552830E+03  d E =-.135111E-41
